# Inelastic neutron scattering: NaZn2AsSe, polymorph S233

The nominal charges in NaZn2AsSe are Na +1, Zn +2, As -3 and Se -2.

Inelastic neutron scattering of polymorph S233: peaks of a powder's coherent one-phonon spectrum at 20 K, from the learned potential's phonons, averaged over Q from 2 to 10 1/Å
A peak is a bin, 0.47 meV wide, that stands over three combined standard errors above the dip between it and any higher one. The search starts after the first bin that lies wholly above 0.1 THz, and at most the ten highest are listed.
| Energy (meV) | THz | S (fm² per meV and atom) | Standard error of S over ten batches of directions |
| --- | --- | --- | --- |
| 6.9 | 1.66 | 0.2808 | ±0.0073 |
| 9.2 | 2.23 | 0.3469 | ±0.0097 |
| 12.1 | 2.92 | 0.1805 | ±0.0096 |
| 15.9 | 3.84 | 0.2904 | ±0.0061 |
| 19.2 | 4.64 | 0.2172 | ±0.0050 |
| 20.6 | 4.98 | 0.0941 | ±0.0027 |
| 22.0 | 5.33 | 0.1414 | ±0.0025 |
| 23.0 | 5.56 | 0.1063 | ±0.0037 |
| 25.8 | 6.24 | 0.0592 | ±0.0031 |
| 35.8 | 8.65 | 0.0762 | ±0.0028 |

Limits and warnings
The bars cover the sampling alone. Incoherent scattering, absorption, scattering by several phonons and the modes' widths are left out, as is which Q and E an instrument can reach.
For Se in S233 40% of the rms force isn't harmonic at 600 K, so that element's motion is rough from there.
No separate long-range electric term is added to the phonons, so the splitting of longitudinal from transverse optical modes is missing at Γ and rough near it.

Wall time and hardware
The phonons, the pair distributions and the neutron spectra together, in the learned potential, for S233 (10 atoms in the cell): 5 s on one H100 and 20 CPU cores, both shared with up to five other calculations.
